# A pull to the peak of the stress for S227: MoXeO3

Its self-consistent runs, the preliminary ones and those for corrections included. Energies and band edges depend on the cutoff and k-points, and different programs and functionals share no zero. A gap that is reported also takes in k-points off these meshes
| Program | Functional | Cutoff (eV) | Cell | Å³/atom | k-points | Energy (eV) | Band edges on its mesh (eV) | Pressure (GPa) | Largest force (eV/Å) |
| --- | --- | --- | --- | --- | --- | --- | --- | --- | --- |
| Our DFT code | r2scan+rvv10 | 500 | Mo8Xe8O24 | 21.981 | 6 | −96662.51372 | 2.5968 4.1036 | 0.001 | 0.0025 |
| Our DFT code | r2scan+rvv10 | 500 | Mo8Xe8O24 | 21.981 | 18 | −96662.51447 | 2.5967 4.1037 | 0.000 | 0.0038 |
| Our DFT code | r2scan+rvv10 | 500 | Mo8Xe8O24 | 22.076 | 8 | −96662.50256 | 2.5133 4.1538 | −0.081 | 0.0010 |
| Our DFT code | r2scan+rvv10 | 500 | Mo8Xe8O24 | 22.374 | 8 | −96662.49857 | 2.3634 4.0017 | −0.256 | 0.0018 |
| Our DFT code | r2scan+rvv10 | 500 | Mo8Xe8O24 | 22.177 | 8 | −96662.49440 | 2.4502 4.0775 | −0.268 | 0.0016 |
| Our DFT code | r2scan+rvv10 | 500 | Mo8Xe8O24 | 22.075 | 8 | −96662.50052 | 2.5144 4.1533 | −0.079 | 0.0012 |
| Our DFT code | r2scan+rvv10 | 500 | Mo8Xe8O24 | 22.129 | 8 | −96662.50323 | 2.4845 4.1228 | −0.134 | 0.0011 |
| Our DFT code | r2scan+rvv10 | 500 | Mo8Xe8O24 | 22.566 | 8 | −96662.36398 | 2.1709 4.1766 | −0.408 | 0.0024 |
| Our DFT code | r2scan+rvv10 | 500 | Mo8Xe8O24 | 23.129 | 8 | −96662.03807 | 1.8000 4.2362 | −0.634 | 0.0015 |
| Our DFT code | r2scan+rvv10 | 500 | Mo8Xe8O24 | 23.064 | 8 | −96662.03886 | 1.8318 4.2670 | −0.570 | 0.0014 |
| Our DFT code | r2scan+rvv10 | 500 | Mo8Xe8O24 | 23.537 | 8 | −96661.65471 | 1.6085 4.2639 | −0.645 | 0.0008 |
| Our DFT code | r2scan+rvv10 | 500 | Mo8Xe8O24 | 23.535 | 8 | −96661.65513 | 1.6124 4.2665 | −0.620 | 0.0023 |
| Our DFT code | r2scan+rvv10 | 500 | Mo8Xe8O24 | 23.983 | 8 | −96661.26702 | 1.4382 4.1442 | −0.607 | 0.0019 |
| Our DFT code | r2scan+rvv10 | 500 | Mo8Xe8O24 | 24.406 | 8 | −96660.89111 | 1.2715 4.0223 | −0.582 | 0.0017 |
| Our DFT code | r2scan+rvv10 | 500 | Mo8Xe8O24 | 24.445 | 8 | −96660.89124 | 1.2543 4.0071 | −0.595 | 0.0018 |
| Our DFT code | r2scan+rvv10 | 500 | Mo8Xe8O24 | 23.302 | 8 | −96661.84951 | 1.7019 4.2962 | −0.607 | 0.0022 |
